# A shear to the peak of the stress for S2: MnSnOF6

Its self-consistent runs, the preliminary ones and those for corrections included. Energies and band edges depend on the cutoff and k-points, and different programs and functionals share no zero. A gap that is reported also takes in k-points off these meshes
| Program | Functional | Cutoff (eV) | Cell | Å³/atom | k-points | Energy (eV) | Band edges on its mesh (eV) | Pressure (GPa) | Largest force (eV/Å) |
| --- | --- | --- | --- | --- | --- | --- | --- | --- | --- |
| Our DFT code | r2scan+rvv10 (spin) | 500 | Mn4Sn4O4F24 | 14.031 | 11 | −61467.21697 | 3.7805 5.7939 | −0.227 | 0.1402 |
| Our DFT code | r2scan+rvv10 (spin) | 500 | Mn4Sn4O4F24 | 14.026 | 11 | −61467.25912 | 3.8491 5.7142 | −0.000 | 0.0009 |
| Our DFT code | r2scan+rvv10 (spin) | 500 | Mn4Sn4O4F24 | 14.026 | 30 | −61467.25907 | 3.8491 5.7142 | −0.000 | 0.0009 |
| Our DFT code | r2scan+rvv10 (spin) | 500 | Mn4Sn4O4F24 | 14.026 | 20 | −61467.26194 | 3.8332 5.7029 | −0.181 | 0.0015 |
| Our DFT code | r2scan+rvv10 (spin) | 500 | Mn4Sn4O4F24 | 14.167 | 20 | −61467.24395 | 3.6971 5.5836 | −0.557 | 0.0012 |
| Our DFT code | r2scan+rvv10 (spin) | 500 | Mn4Sn4O4F24 | 14.167 | 20 | −61467.24625 | 3.6977 5.5760 | −0.537 | 0.0008 |
| Our DFT code | r2scan+rvv10 (spin) | 500 | Mn4Sn4O4F24 | 14.167 | 20 | −61467.25059 | 3.6941 5.6344 | −0.487 | 0.0007 |
| Our DFT code | r2scan+rvv10 (spin) | 500 | Mn4Sn4O4F24 | 14.026 | 20 | −61467.25844 | 3.8239 5.7044 | −0.188 | 0.0016 |
| Our DFT code | r2scan+rvv10 (spin) | 500 | Mn4Sn4O4F24 | 14.026 | 20 | −61467.25648 | 3.8309 5.7010 | −0.195 | 0.0014 |
| Our DFT code | r2scan+rvv10 (spin) | 500 | Mn4Sn4O4F24 | 13.956 | 20 | −61467.26452 | 3.8983 5.7640 | −0.002 | 0.0005 |
| Our DFT code | r2scan+rvv10 (spin) | 500 | Mn4Sn4O4F24 | 13.956 | 20 | −61467.26455 | 3.8989 5.7650 | 0.002 | 0.0016 |
| Our DFT code | r2scan+rvv10 (spin) | 500 | Mn4Sn4O4F24 | 13.956 | 20 | −61467.26453 | 3.8983 5.7647 | −0.001 | 0.0019 |
| Our DFT code | r2scan+rvv10 (spin) | 500 | Mn4Sn4O4F24 | 13.956 | 20 | −61467.26455 | 3.8982 5.7645 | −0.002 | 0.0011 |
| Our DFT code | r2scan+rvv10 (spin) | 500 | Mn4Sn4O4F24 | 13.746 | 20 | −61467.21596 | 4.0750 5.9036 | 0.386 | 0.0006 |
| Our DFT code | r2scan+rvv10 (spin) | 500 | Mn4Sn4O4F24 | 13.920 | 20 | −61467.22661 | 3.9085 5.7803 | −0.087 | 0.0009 |
| Our DFT code | r2scan+rvv10 (spin) | 500 | Mn4Sn4O4F24 | 13.893 | 20 | −61467.22735 | 3.9349 5.7997 | −0.014 | 0.0014 |
| Our DFT code | r2scan+rvv10 (spin) | 500 | Mn4Sn4O4F24 | 13.888 | 20 | −61467.22747 | 3.9396 5.8013 | −0.004 | 0.0008 |
| Our DFT code | r2scan+rvv10 (spin) | 500 | Mn4Sn4O4F24 | 13.881 | 20 | −61467.22768 | 3.9475 5.8004 | 0.005 | 0.0016 |
| Our DFT code | r2scan+rvv10 (spin) | 500 | Mn4Sn4O4F24 | 13.882 | 20 | −61467.22768 | 3.9471 5.8001 | 0.002 | 0.0017 |
| Our DFT code | r2scan+rvv10 (spin) | 500 | Mn4Sn4O4F24 | 13.883 | 20 | −61467.22767 | 3.9455 5.7987 | −0.006 | 0.0025 |
| Our DFT code | r2scan+rvv10 (spin) | 500 | Mn4Sn4O4F24 | 13.882 | 20 | −61467.22769 | 3.9471 5.8001 | 0.004 | 0.0010 |
| Our DFT code | r2scan+rvv10 (spin) | 500 | Mn4Sn4O4F24 | 13.781 | 20 | −61467.06111 | 4.0086 5.8168 | 0.023 | 0.0012 |
| Our DFT code | r2scan+rvv10 (spin) | 500 | Mn4Sn4O4F24 | 13.791 | 20 | −61467.06182 | 3.9970 5.8129 | 0.004 | 0.0015 |
| Our DFT code | r2scan+rvv10 (spin) | 500 | Mn4Sn4O4F24 | 13.790 | 20 | −61467.06171 | 3.9973 5.8151 | 0.011 | 0.0009 |
| Our DFT code | r2scan+rvv10 (spin) | 500 | Mn4Sn4O4F24 | 13.793 | 20 | −61467.06123 | 3.9942 5.8174 | 0.024 | 0.0016 |
| Our DFT code | r2scan+rvv10 (spin) | 500 | Mn4Sn4O4F24 | 13.796 | 20 | −61467.06141 | 3.9913 5.8135 | 0.010 | 0.0011 |
| Our DFT code | r2scan+rvv10 (spin) | 500 | Mn4Sn4O4F24 | 13.709 | 20 | −61466.74619 | 4.0157 5.7975 | −0.038 | 0.0018 |
| Our DFT code | r2scan+rvv10 (spin) | 500 | Mn4Sn4O4F24 | 13.698 | 20 | −61466.74581 | 4.0276 5.8064 | −0.002 | 0.0005 |
| Our DFT code | r2scan+rvv10 (spin) | 500 | Mn4Sn4O4F24 | 13.597 | 20 | −61466.28468 | 4.0355 5.7808 | −0.089 | 0.0007 |
| Our DFT code | r2scan+rvv10 (spin) | 500 | Mn4Sn4O4F24 | 13.569 | 20 | −61466.28375 | 4.0669 5.7996 | −0.015 | 0.0019 |
| Our DFT code | r2scan+rvv10 (spin) | 500 | Mn4Sn4O4F24 | 13.440 | 20 | −61465.68024 | 4.0786 5.7933 | −0.104 | 0.0091 |
| Our DFT code | r2scan+rvv10 (spin) | 500 | Mn4Sn4O4F24 | 13.393 | 20 | −61465.68227 | 4.1409 5.8232 | 0.000 | 0.0084 |
| Our DFT code | r2scan+rvv10 (spin) | 500 | Mn4Sn4O4F24 | 13.360 | 20 | −61465.68312 | 4.1884 5.8357 | 0.050 | 0.0112 |
| Our DFT code | r2scan+rvv10 (spin) | 500 | Mn4Sn4O4F24 | 13.347 | 20 | −61465.69063 | 4.2139 5.8251 | 0.015 | 0.0075 |
| Our DFT code | r2scan+rvv10 (spin) | 500 | Mn4Sn4O4F24 | 13.279 | 20 | −61465.74295 | 4.3052 5.7362 | −0.024 | 0.0112 |
| Our DFT code | r2scan+rvv10 (spin) | 500 | Mn4Sn4O4F24 | 13.206 | 20 | −61465.76997 | 4.4094 5.7039 | 0.006 | 0.0043 |
| Our DFT code | r2scan+rvv10 (spin) | 500 | Mn4Sn4O4F24 | 13.210 | 20 | −61465.76395 | 4.4004 5.7216 | 0.080 | 0.0069 |
| Our DFT code | r2scan+rvv10 (spin) | 500 | Mn4Sn4O4F24 | 13.222 | 20 | −61465.76088 | 4.3906 5.7190 | 0.049 | 0.0050 |
| Our DFT code | r2scan+rvv10 (spin) | 500 | Mn4Sn4O4F24 | 13.237 | 20 | −61465.76170 | 4.3727 5.7061 | 0.002 | 0.0035 |
| Our DFT code | r2scan+rvv10 (spin) | 500 | Mn4Sn4O4F24 | 13.634 | 20 | −61466.53261 | 4.0510 5.8044 | 0.002 | 0.0020 |
| Our DFT code | r2scan+rvv10 (spin) | 500 | Mn4Sn4O4F24 | 13.404 | 20 | −61465.99062 | 4.2332 5.7307 | −0.073 | 0.0087 |
| Our DFT code | r2scan+rvv10 (spin) | 500 | Mn4Sn4O4F24 | 13.349 | 20 | −61466.00876 | 4.2935 5.7298 | −0.053 | 0.0038 |
| Our DFT code | r2scan+rvv10 (spin) | 500 | Mn4Sn4O4F24 | 13.326 | 20 | −61466.00865 | 4.3224 5.7388 | 0.016 | 0.0058 |
| Our DFT code | r2scan+rvv10 (spin) | 500 | Mn4Sn4O4F24 | 13.237 | 20 | −61466.00448 | 4.4364 5.7591 | 0.224 | 0.0054 |
| Our DFT code | r2scan+rvv10 (spin) | 500 | Mn4Sn4O4F24 | 13.309 | 20 | −61466.01078 | 4.3499 5.7254 | 0.043 | 0.0042 |
| Our DFT code | r2scan+rvv10 (spin) | 500 | Mn4Sn4O4F24 | 13.311 | 20 | −61466.01142 | 4.3500 5.7193 | 0.035 | 0.0041 |
| Our DFT code | r2scan+rvv10 (spin) | 500 | Mn4Sn4O4F24 | 13.322 | 20 | −61466.01236 | 4.3380 5.7118 | −0.001 | 0.0085 |
| Our DFT code | r2scan+rvv10 (spin) | 500 | Mn4Sn4O4F24 | 13.602 | 20 | −61466.41267 | 4.0600 5.8020 | −0.005 | 0.0004 |
| Our DFT code | r2scan+rvv10 (spin) | 500 | Mn4Sn4O4F24 | 13.447 | 20 | −61466.12796 | 4.2115 5.7606 | −0.064 | 0.0054 |
| Our DFT code | r2scan+rvv10 (spin) | 500 | Mn4Sn4O4F24 | 13.427 | 20 | −61466.13750 | 4.2321 5.7794 | −0.034 | 0.0112 |
| Our DFT code | r2scan+rvv10 (spin) | 500 | Mn4Sn4O4F24 | 13.415 | 20 | −61466.14521 | 4.2334 5.8342 | 0.084 | 0.0031 |
| Our DFT code | r2scan+rvv10 (spin) | 500 | Mn4Sn4O4F24 | 13.412 | 20 | −61466.13760 | 4.2038 5.9081 | 0.329 | 0.0015 |
| Our DFT code | r2scan+rvv10 (spin) | 500 | Mn4Sn4O4F24 | 13.420 | 20 | −61466.14826 | 4.2158 5.8639 | 0.164 | 0.0098 |
| Our DFT code | r2scan+rvv10 (spin) | 500 | Mn4Sn4O4F24 | 13.437 | 20 | −61466.14879 | 4.1951 5.8553 | 0.143 | 0.0065 |
| Our DFT code | r2scan+rvv10 (spin) | 500 | Mn4Sn4O4F24 | 13.581 | 20 | −61466.13124 | 4.0116 5.7679 | −0.078 | 0.0095 |
| Our DFT code | r2scan+rvv10 (spin) | 500 | Mn4Sn4O4F24 | 13.515 | 20 | −61466.14688 | 4.1005 5.8091 | 0.005 | 0.0014 |
